# Thermoelectric transport: NaZn2AsSe, polymorph F3-6

The nominal charges in NaZn2AsSe are Na +1, Zn +2, As -3 and Se -2.

Seebeck coefficient from the bands alone at 300 K, by net doping, for F3-6 with a gap of 1.47 eV, in μV/K (VASP, r²SCAN without spin–orbit coupling; BoltzTraP2; ± is the largest change with a tenth of the k-points left out)
| State | Carriers | 10¹⁸ per cm³ | 10¹⁹ | 10²⁰ | 10¹⁹, with the rate following the density of states |
| --- | --- | --- | --- | --- | --- |
| F3-6 | holes | +462 | +264 ± 1 | +82 | +257 |
| F3-6 | electrons | −252 | −91.8 ± 0.2 | −34 | −51 |

These values rest on the same fit of the bands as the carrier masses. The mesh wasn't refined round the holes' valley, as it should have been, and the bands' own slopes show that the fit makes the holes too heavy. So their Seebeck coefficients, which weren't worked out again, may be off by much more than their error bar.

No power factor or zT
Neither is given for holes and electrons, since their scattering wasn't calculated.
